# A search for the first reaction for F1-1: BaTi12Zn4

Its self-consistent runs, the preliminary ones and those for corrections included. Energies and band edges depend on the cutoff and k-points, and different programs and functionals share no zero
| Program | Functional | Cutoff (eV) | Cell | Å³/atom | k-points | Energy (eV) | Pressure (GPa) | Largest force (eV/Å) |
| --- | --- | --- | --- | --- | --- | --- | --- | --- |
| VASP | r2scan+rvv10 (spin) | 500 | Ti2Zn1 | 16.122 | 18 | −38.84928 |  | 0.0972 |
| VASP | r2scan+rvv10 | 600 | Ti2Zn1 | 15.917 | 20 | −38.84591 | 0.149 | 0.0094 |
| VASP | r2scan+rvv10 (spin) | 500 | Ti2Zn1 | 15.917 | 60 | −38.82190 |  | 0.0033 |
| VASP | r2scan+rvv10 | 500 | Ti2Zn1 | 15.917 | 60 | −38.82190 |  | 0.0013 |
| VASP | r2scan+rvv10 | 600 | Ti2Zn1 | 15.917 | 212 | −38.84881 | 0.264 | 0.0120 |
| VASP | r2scan+rvv10 (spin) | 500 | Ti6Zn2N2 | 13.463 | 15 | −134.65263 |  | 0.2427 |
| VASP | r2scan+rvv10 | 600 | Ti6Zn2N2 | 13.405 | 20 | −134.77909 | 0.030 | 0.0229 |
| VASP | r2scan+rvv10 (spin) | 500 | Ti6Zn2N2 | 13.405 | 48 | −134.68537 |  | 0.0232 |
| VASP | r2scan+rvv10 | 500 | Ti6Zn2N2 | 13.405 | 48 | −134.68537 |  | 0.0240 |
| VASP | r2scan+rvv10 | 600 | Ti6Zn2N2 | 13.405 | 88 | −134.77614 | 0.013 | 0.0483 |
| VASP | r2scan+rvv10 (spin) | 500 | Ti6Zn2 | 15.956 | 8 | −107.31849 |  | 0.0000 |
| VASP | r2scan+rvv10 (spin) | 600 | Ti6Zn2 | 15.783 | 8 | −107.41341 | 0.116 | 0.0000 |
| VASP | r2scan+rvv10 (spin) | 500 | Ti6Zn2 | 15.783 | 19 | −107.32897 |  | 0.0000 |
| VASP | r2scan+rvv10 | 500 | Ti6Zn2 | 15.783 | 19 | −107.31691 |  | 0.0000 |
| VASP | r2scan+rvv10 (spin) | 600 | Ti6Zn2 | 15.783 | 28 | −107.41185 | 0.395 | 0.0000 |
